# Carrier masses: Ge2Bi3Sb3F32, polymorph S6

The nominal charges in Ge2Bi3Sb3F32 are Ge +4, Bi +3, Sb +5 and F -1.

Band edges (VASP, r²SCAN without spin–orbit coupling; interpolated by BoltzTraP2)
| State | Share that it stands for at 300 K | k-points | Valence top (eV) | Conduction bottom (eV) | Gap (eV) | Fit's miss at held-out points (meV) |
| --- | --- | --- | --- | --- | --- | --- |
| S6 | 1.00 | 112 | −2.097 | 3.192 | 5.289 | 0.6 |

Effective masses at 300 K and a net doping of 10¹⁷ per cm³, in mₑ (BoltzTraP2; the conductivity mass is the harmonic mean of three perpendicular axes; k and [u v w], a lattice direction within 8°, refer to the cell that was run, which may be oblique and unlike the conventional one, and directions in round brackets are Cartesian in its frame; ± is the largest change with a tenth of the k-points left out)
| State | Carriers | Edge's character in the run that relaxed the cell | Edge at k | Valleys there, with spin | Band's width (eV) | Conductivity mass | Lightest | Heaviest | Density-of-states mass |
| --- | --- | --- | --- | --- | --- | --- | --- | --- | --- |
| S6 | holes | F p 73%, Bi s 22% | (0, 0, 0.5) | 2 | 0.09 | 19.0 ± 0.4 | 11 along [1 1 0] | over 30 along [−1 0 2] | 11 |
| S6 | electrons | F p 37%, Sb s 30%, Bi p 20% | (0.167, 0, −0.333), in a valley that is flat to 2 meV as far as (0, 0, 0.5) | 2 | 0.28 | 2.74 ± 0.06 | 1.5 along (−0.42, 0.30, 0.86) | 7.4 along (0.87, −0.15, 0.47) | 4.3 |

The undoped crystal, with the gap for atoms at rest widened by 3.74 eV, as the dielectric-dependent hybrid of r²SCAN widens it
| State | T (K) | Gap (eV) | N_c (per cm³) | N_v (per cm³) | Carriers of each kind (per cm³) |
| --- | --- | --- | --- | --- | --- |
| S6 | 300 | 9.03 | 2.2×10²⁰ | 9.5×10²⁰ | 6.3×10⁻⁵⁶ |
| S6 | 600 | 9.03 | 5.9×10²⁰ | 2.1×10²¹ | 1.3×10⁻¹⁷ |
| S6 | 900 | 9.03 | 9.6×10²⁰ | 3.2×10²¹ | 9.0×10⁻⁵ |

No mobility from the Boltzmann equation
For holes: The holes' conductivity mass is over 3 electron masses, so they would go only about an atomic spacing between collisions, and band transport doesn't describe them.
For electrons: It would need the static permittivity and the elastic constants of this cell from DFT.

Wall time and hardware
VASP, r²SCAN, the density and the bands at 112 k-points, with their fit; 40 atoms; 2561 s on 60 CPUs (Intel Xeon)
BoltzTraP2, four fits of the bands with their transport sums; 40 atoms; 18 s on 4 CPUs (AMD EPYC)
BoltzTraP2, one fit with the sums for the Hall factor; 40 atoms; 18 s on 16 CPUs (AMD EPYC)
